# Phonons of ZnO in DFT: Zn3Ag2As2O9

Calculated with VASP (r²SCAN+rVV10) and phonopy.

## The displacements

| Run | Atom | Displacement (Å) | Energy above the undisplaced cell (meV) | Restoring force over displacement (eV/Å²) | Electronic steps |
| --- | --- | --- | --- | --- | --- |
| 1 | O 1 | 0.0161 −0.0056 0.0104 | 3.34 | 12.944 | 12 |
| 2 | O 1 | 0.0161 −0.0056 −0.0104 | 3.55 | 13.402 | 11 |
| 3 | Zn 33 | 0.0161 −0.0056 0.0104 | 3.19 | 11.364 | 14 |
| 4 | Zn 33 | 0.0161 −0.0056 −0.0104 | 3.04 | 10.843 | 12 |
| 5 | O 1 | −0.0161 0.0056 −0.0104 | 3.49 | 12.980 | 19 |
| 6 | O 1 | −0.0161 0.0056 0.0104 | 3.34 | 12.557 | 15 |
| 7 | Zn 33 | −0.0161 0.0056 −0.0104 | 2.97 | 11.116 | 17 |
| 8 | Zn 33 | −0.0161 0.0056 0.0104 | 3.10 | 11.570 | 13 |

## The run that the report quotes

```
DAV:   5    -0.562523614971E+03    0.23787E-02   -0.21971E-02  9312   0.284E+00    0.135E-01
DAV:   6    -0.562523910037E+03   -0.29507E-03   -0.14669E-02  7896   0.192E+00    0.623E-02
DAV:   7    -0.562523912422E+03   -0.23845E-05   -0.14868E-03  7224   0.614E-01    0.294E-02
DAV:   8    -0.562523808840E+03    0.10358E-03   -0.35384E-04  8832   0.211E-01    0.192E-02
DAV:   9    -0.562523772897E+03    0.35943E-04   -0.11666E-04  7984   0.217E-01    0.153E-02
DAV:  10    -0.562523667424E+03    0.10547E-03   -0.51108E-05  6840   0.165E-01    0.408E-03
DAV:  11    -0.562523668687E+03   -0.12637E-05   -0.12422E-05  5384   0.612E-02
   1 F= -.56252367E+03 E0= -.56252367E+03  d E =-.146048E-26
```

```
  FREE ENERGIE OF THE ION-ELECTRON SYSTEM (eV)
  ---------------------------------------------------
  free  energy   TOTEN  =      -562.52366869 eV

  energy  without entropy=     -562.52366869  energy(sigma->0) =     -562.52366869
 POSITION                                       TOTAL-FORCE (eV/Angst)
 -----------------------------------------------------------------------------------
      8.09456     -0.93841     -4.58623        -0.220231      0.079379      0.134139
     11.30978     -0.93281     -4.57584         0.024825      0.003015      0.006768
      6.46273      1.86563      0.62289         0.002805      0.000713      0.002131
      9.69409      1.86563      0.62289        -0.001585     -0.001299      0.002241
      4.84705      4.66407     -4.57584         0.002494     -0.004022      0.003471
      8.07841      4.66407     -4.57584        -0.001361      0.000238      0.001910
      6.46273      1.86563     -4.57584         0.007826     -0.013816      0.004266
      9.69409      1.86563     -4.57584        -0.001310      0.003679      0.005708
     12.92546      1.86563     -4.57584         0.002106      0.002595      0.003586
     16.15682      1.86563     -4.57584        -0.000432      0.007178      0.005322
      3.23136      7.46252     -4.57584         0.006759     -0.019816      0.006394
      4.84705     -0.93281      0.62289         0.003305     -0.001915      0.001684
     11.30978      4.66407     -4.57584         0.002134     -0.001042      0.000979
     12.92546     -3.73126      0.62289         0.021268     -0.001314      0.003907
      8.07841     -0.93281      0.62289        -0.001546     -0.000430     -0.000166
     11.30978     -0.93281      0.62289         0.002742     -0.001299      0.000611
      9.69410     -1.86563     -1.97647        -0.004107      0.001764      0.004342
     12.92546     -1.86563     -1.97647         0.001061     -0.000417      0.006555
     16.15683     -1.86563     -1.97647        -0.003225      0.004160     -0.000509
      3.23137      3.73126     -1.97647         0.001433      0.002012      0.001926
      6.46273      3.73126     -1.97647         0.001184     -0.002202      0.002213
      9.69410      3.73126     -1.97647        -0.002303     -0.002751      0.002194
      8.07841      0.93281     -1.97647        -0.003065     -0.011843     -0.010200
     11.30978      0.93281     -1.97647        -0.000546      0.000507      0.003887
     14.54114      0.93281     -1.97647         0.001067      0.000941      0.004005
      9.69410      3.73126     -7.17521        -0.002092      0.001134      0.003454
     12.92546      3.73126     -7.17521         0.001267     -0.000335      0.005879
      6.46273     -1.86563      3.22226        -0.002729     -0.000040      0.005017
     12.92546      3.73126     -1.97647         0.004095     -0.001535      0.000236
      6.46273     -1.86563     -1.97647         0.010545      0.007972     -0.013011
      9.69410     -1.86563      3.22226         0.009741     -0.006969     -0.022763
      4.84705      0.93281     -1.97647         0.005366     -0.002485     -0.000235
      8.07841     -0.93281     -2.60002         0.003324     -0.005982     -0.059844
     11.30978     -0.93281     -2.60002        -0.006633     -0.003037     -0.010780
     14.54114     -0.93281     -2.60002        -0.004483     -0.004406     -0.004205
      1.61568      4.66407     -2.60002        -0.006038     -0.004529     -0.002671
      4.84705      4.66407     -2.60002        -0.007920     -0.002579     -0.003398
      8.07841      4.66407     -2.60002        -0.004365     -0.002004     -0.002580
      6.46273      1.86563     -2.60002        -0.009900      0.000684      0.000589
      9.69409      1.86563     -2.60002        -0.001249     -0.000636     -0.005565
     12.92546      1.86563     -2.60002        -0.007344     -0.002932     -0.003441
      8.07841      4.66407     -7.79875        -0.004970     -0.009045     -0.003473
     11.30978      4.66407     -7.79875        -0.005366     -0.002540     -0.009487
      4.84705     -0.93281      2.59871        -0.006053     -0.003048     -0.004681
     11.30978      4.66407     -2.60002        -0.006081      0.004554      0.000024
      4.84705     -0.93281     -2.60002        -0.013440     -0.000745      0.002015
      8.07841     -0.93281      2.59871         0.000710     -0.005256      0.003227
      3.23136      1.86563     -2.60002        -0.013301     -0.005405      0.000710
      9.69410     -1.86563     -0.00066         0.006055      0.003077     -0.001598
     12.92546     -1.86563     -0.00066         0.000772      0.007493     -0.007148
      8.07841      0.93281     -5.19939         0.013592     -0.010211     -0.004631
     11.30978      0.93281     -5.19939         0.003857     -0.003569     -0.002083
      6.46273      3.73126     -0.00066         0.003736      0.002038     -0.002834
      9.69410      3.73126     -0.00066         0.012523      0.006066     -0.002453
      8.07841      0.93281     -0.00066         0.006027      0.003412      0.002539
     11.30978      0.93281     -0.00066         0.005810      0.004129     -0.003072
      6.46273      3.73126     -5.19939         0.005214      0.007561     -0.004389
      9.69410      3.73126     -5.19939         0.007230      0.001929     -0.002926
     12.92546      3.73126     -5.19939         0.000516      0.000076     -0.005495
     14.54114     -4.66407     -0.00066         0.046213      0.019629      0.003697
      4.84705      6.52970     -5.19939         0.000561      0.006847     -0.001094
      6.46273     -1.86563     -0.00066         0.005818      0.004528      0.003153
      1.61568      0.93281     -0.00066         0.108315     -0.054599     -0.043952
      4.84705      0.93281     -0.00066        -0.000624      0.006742     -0.000091
 -----------------------------------------------------------------------------------
    total drift:                                0.004527     -0.004749      0.040543
```

## Frequencies at the wave vectors that the supercell holds, in THz

(0.500, 0.000, 0.000): 2.47 3.65 3.88 4.96 7.06 7.76 13.19 13.21 14.51 14.84 16.28 16.55

(0.375, −0.250, 0.000): 2.78 2.80 4.05 5.12 5.88 7.29 12.51 13.26 14.36 15.28 15.62 16.81

(0.375, 0.250, 0.500): 2.81 2.81 4.75 4.75 7.75 7.75 13.30 13.30 15.11 15.11 16.15 16.15

(−0.250, 0.000, 0.500): 2.88 2.88 3.45 3.45 6.50 6.50 13.29 13.29 13.56 13.56 16.61 16.61

(−0.125, 0.250, 0.500): 2.97 2.97 3.34 3.34 6.12 6.12 13.19 13.19 13.49 13.49 16.59 16.59

(0.000, 0.500, 0.500): 3.16 3.16 3.38 3.38 8.02 8.02 13.65 13.65 13.90 13.90 16.53 16.53

(0.250, 0.500, 0.000): 3.50 3.69 4.86 4.89 6.61 7.29 13.14 14.06 14.79 15.11 15.67 16.46

Further known sources of error: the electrons' incomplete convergence.
